# Phonon polaritons: Yb4Pb3Se3N12, polymorph S26

The nominal charges in Yb4Pb3Se3N12 are Yb +3, Pb +4, Se +4 and N -3.

Settings, polymorph S26 of Yb4Pb3Se3N12
Our DFT code, 500 eV, 0 K, no spin–orbit coupling; structure and forces: r²SCAN+rVV10 with a Hubbard U of 4.36 eV on Yb; field response: HSE06
U of 4.36 eV on Yb: the same as in the magnetic calculations, where it is matched to HSE06
collinear spins, 0.0 μB in the cell: opposed moments (2 Yb up, 2 Yb down), reached from a start in another order; the lowest order of the magnetic calculations needs a larger cell
not calculated: line widths, free carriers

Widest hyperbolic ranges of the undamped permittivity (a weak mode's narrow break can end one,
  so the unbroken band may be wider), polymorph S26 of Yb4Pb3Se3N12
modes within their noise of zero: 9 cm⁻¹ (A)
cm⁻¹     µm
326–439  22.8–30.7
124–141  71.1–80.6
454–469  21.3–22.0

Surface polaritons: where the undamped ε rises through −1 at the top of its widest band under −1, from the diagonal entries only
x: 444 cm⁻¹ (of its highest band: 463)
y: 393 cm⁻¹ (of its highest band: 437)
z: 502 cm⁻¹ (of its highest band: 531)
a break under 0.5 cm⁻¹ doesn't end a band here, and crossings within 1 cm⁻¹ of a mode count only as the end of the widest
